# A search for the first reaction for S1: Zr2Si3Se9O

Its self-consistent runs, the preliminary ones and those for corrections included. Energies and band edges depend on the cutoff and k-points, and different programs and functionals share no zero
| Program | Functional | Cutoff (eV) | Cell | Å³/atom | k-points | Energy (eV) | Pressure (GPa) | Largest force (eV/Å) |
| --- | --- | --- | --- | --- | --- | --- | --- | --- |
| VASP | r2scan+rvv10 (spin) | 500 | Si3O6 | 12.652 | 13 | −88.07432 |  | 0.0494 |
| VASP | r2scan+rvv10 | 600 | Si3O6 | 12.206 | 7 | −88.09408 | −0.076 | 0.0245 |
| VASP | r2scan+rvv10 | 600 | Si3O6 | 12.206 | 27 | −88.09413 | −0.070 | 0.0245 |
| VASP | r2scan+rvv10 (spin) | 500 | Si4Se8 | 28.550 | 8 | −154.07810 |  | 0.0555 |
| VASP | r2scan+rvv10 | 600 | Si4Se8 | 26.765 | 6 | −154.13678 | 0.025 | 0.0063 |
| VASP | r2scan+rvv10 | 600 | Si4Se8 | 26.777 | 6 | −154.13683 | −0.001 | 0.0020 |
| VASP | r2scan+rvv10 | 600 | Si4Se8 | 26.777 | 24 | −154.15526 | 0.006 | 0.0141 |
| VASP | r2scan+rvv10 (spin) | 500 | Zr1Se2 | 26.836 | 12 | −57.31565 |  | 0.0464 |
| VASP | r2scan+rvv10 | 600 | Zr1Se2 | 25.829 | 12 | −57.34751 | −0.023 | 0.0011 |
| VASP | r2scan+rvv10 | 600 | Zr1Se2 | 25.829 | 38 | −57.38262 | −0.198 | 0.0181 |
| VASP | r2scan+rvv10 (spin) | 500 | Si2Se4 | 31.674 | 8 | −76.92326 |  | 0.0597 |
| VASP | r2scan+rvv10 | 600 | Si2Se4 | 28.003 | 8 | −76.99636 | 0.027 | 0.0018 |
| VASP | r2scan+rvv10 | 600 | Si2Se4 | 28.027 | 8 | −76.99661 | 0.007 | 0.0023 |
| VASP | r2scan+rvv10 | 600 | Si2Se4 | 28.027 | 27 | −76.99295 | 0.039 | 0.0080 |
| VASP | r2scan+rvv10 (spin) | 500 | Zr2Se6 | 26.051 | 10 | −143.47359 |  | 0.1313 |
| VASP | r2scan+rvv10 | 600 | Zr2Se6 | 24.148 | 10 | −143.61318 | −0.040 | 0.0066 |
| VASP | r2scan+rvv10 | 600 | Zr2Se6 | 24.148 | 46 | −143.61090 | −0.003 | 0.0160 |
| VASP | r2scan+rvv10 | 600 | Zr2Se6 | 24.148 | 39 | −143.61198 | −0.009 | 0.0149 |
| VASP | r2scan+rvv10 (spin) | 500 | Si4N4O2 | 11.900 | 14 | −100.90169 |  | 0.0885 |
| VASP | r2scan+rvv10 | 600 | Si4N4O2 | 11.755 | 12 | −100.91701 | 0.148 | 0.0120 |
| VASP | r2scan+rvv10 | 600 | Si4N4O2 | 11.755 | 39 | −100.91769 | 0.148 | 0.0126 |
